# A search for the easiest hydrolysis for S1: MnAsTe4F

Its self-consistent runs, the preliminary ones and those for corrections included. Energies and band edges depend on the cutoff and k-points, and different programs and functionals share no zero
| Program | Functional | Cutoff (eV) | Cell | Å³/atom | k-points | Energy (eV) | Pressure (GPa) | Largest force (eV/Å) |
| --- | --- | --- | --- | --- | --- | --- | --- | --- |
| VASP | r2scan+rvv10 (spin) | 500 | Te6As4 | 30.894 | 9 | −208.63854 |  | 0.1947 |
| VASP | r2scan+rvv10 | 600 | Te6As4 | 29.605 | 9 | −208.73645 | −0.020 | 0.0151 |
| VASP | r2scan+rvv10 | 600 | Te6As4 | 29.605 | 29 | −208.77343 | −0.001 | 0.0974 |
| VASP | r2scan+rvv10 (spin) | 500 | Mn1Te2 | 28.590 | 12 | −67.66886 |  | 0.1102 |
| VASP | r2scan+rvv10 (spin) | 600 | Mn1Te2 | 26.371 | 24 | −67.75947 | −0.021 | 0.0014 |
| VASP | r2scan+rvv10 (spin) | 600 | Mn1Te2 | 26.341 | 24 | −67.75934 | −0.006 | 0.0045 |
| VASP | r2scan+rvv10 (spin) | 500 | Mn2Te4 | 26.341 | 78 | −135.31860 |  | 0.0930 |
| VASP | r2scan+rvv10 (spin) | 500 | Mn1Te2 | 26.341 | 65 | −67.76427 |  | 0.0198 |
| VASP | r2scan+rvv10 (spin) | 500 | Mn1Te2 | 26.341 | 50 | −67.76738 |  | 0.0297 |
| VASP | r2scan+rvv10 (spin) | 500 | Mn2Te4 | 26.341 | 25 | −135.35837 |  | 0.1748 |
| VASP | r2scan+rvv10 (spin) | 500 | Mn2Te4 | 26.341 | 66 | −135.28787 |  | 0.0666 |
| VASP | r2scan+rvv10 (spin) | 600 | Mn1Te2 | 26.341 | 173 | −67.77096 | 0.084 | 0.0044 |
| VASP | r2scan+rvv10 (spin) | 500 | Mn1Te2 | 28.590 | 40 | −67.71774 |  | 0.1965 |
| VASP | r2scan+rvv10 (spin) | 500 | Mn2Te4 | 28.590 | 78 | −135.26511 |  | 0.1144 |
| VASP | r2scan+rvv10 (spin) | 500 | Mn1Te2 | 28.590 | 65 | −67.71572 |  | 0.1742 |
| VASP | r2scan+rvv10 (spin) | 500 | Te1Mn1F2 | 21.337 | 10 | −54.59274 |  | 0.1096 |
| VASP | r2scan+rvv10 (spin) | 600 | Te1Mn1F2 | 20.417 | 14 | −54.68551 | 0.010 | 0.0028 |
| VASP | r2scan+rvv10 (spin) | 500 | Te2Mn2F4 | 20.417 | 31 | −109.35763 |  | 0.0177 |
| VASP | r2scan+rvv10 (spin) | 500 | Te1Mn1F2 | 20.417 | 28 | −54.68816 |  | 0.0008 |
| VASP | r2scan+rvv10 (spin) | 500 | Te1Mn1F2 | 20.417 | 21 | −54.67830 |  | 0.0007 |
| VASP | r2scan+rvv10 (spin) | 500 | Te2Mn2F4 | 20.417 | 14 | −109.37866 |  | 0.0117 |
| VASP | r2scan+rvv10 (spin) | 600 | Te1Mn1F2 | 20.417 | 160 | −54.66231 | 0.278 | 0.0032 |
| VASP | r2scan+rvv10 (spin) | 500 | Te1Mn1F1 | 21.511 | 13 | −48.25996 |  | 0.0753 |
| VASP | r2scan+rvv10 (spin) | 600 | Te1Mn1F1 | 20.163 | 28 | −48.33670 | −0.048 | 0.0054 |
| VASP | r2scan+rvv10 (spin) | 600 | Te1Mn1F1 | 20.076 | 24 | −48.37193 | 0.004 | 0.0092 |
| VASP | r2scan+rvv10 (spin) | 500 | Te2Mn2F2 | 20.076 | 86 | −96.71466 |  | 0.0775 |
| VASP | r2scan+rvv10 (spin) | 500 | Te1Mn1F1 | 20.076 | 69 | −48.35582 |  | 0.0443 |
| VASP | r2scan+rvv10 (spin) | 500 | Te1Mn1F1 | 20.076 | 54 | −48.34782 |  | 0.0445 |
| VASP | r2scan+rvv10 (spin) | 500 | Te2Mn2F2 | 20.076 | 27 | −96.70219 |  | 0.0545 |
| VASP | r2scan+rvv10 (spin) | 500 | Te2Mn2F2 | 20.076 | 92 | −96.71463 |  | 0.0662 |
| VASP | r2scan+rvv10 (spin) | 500 | Te4Mn4F4 | 20.076 | 49 | −193.27560 |  | 0.1136 |
| VASP | r2scan+rvv10 (spin) | 600 | Te2Mn2F2 | 19.985 | 22 | −96.79231 | 0.032 | 0.0029 |
| VASP | r2scan+rvv10 (spin) | 600 | Te2Mn2F2 | 19.985 | 112 | −96.79501 | 0.062 | 0.0182 |
| VASP | r2scan+rvv10 (spin) | 500 | Te1Mn1F1 | 21.511 | 50 | −48.29878 |  | 0.1389 |
| VASP | r2scan+rvv10 (spin) | 500 | Te2Mn2F2 | 21.511 | 78 | −96.65507 |  | 0.0660 |
| VASP | r2scan+rvv10 (spin) | 500 | Te1Mn1F1 | 21.511 | 58 | −48.31128 |  | 0.0370 |
| VASP | r2scan+rvv10 (spin) | 600 | Te2Mn2F2 | 19.527 | 21 | −96.81198 | −0.013 | 0.0303 |
| VASP | r2scan+rvv10 (spin) | 600 | Te2Mn2F2 | 19.453 | 26 | −96.83683 | 0.029 | 0.0064 |
| VASP | r2scan+rvv10 (spin) | 500 | Mn2F4 | 13.054 | 12 | −60.77166 |  | 0.0052 |
| VASP | r2scan+rvv10 (spin) | 600 | Mn2F4 | 12.962 | 12 | −60.76404 | −0.040 | 0.0031 |
| VASP | r2scan+rvv10 (spin) | 500 | Mn2F4 | 12.962 | 12 | −60.83609 |  | 0.0489 |
| VASP | r2scan+rvv10 (spin) | 500 | Mn2F4 | 12.962 | 12 | −60.77121 |  | 0.0065 |
| VASP | r2scan+rvv10 (spin) | 500 | Mn4F8 | 12.962 | 6 | −121.60784 |  | 0.0743 |
| VASP | r2scan+rvv10 (spin) | 500 | Mn4F8 | 12.962 | 14 | −121.60605 |  | 0.0508 |
| VASP | r2scan+rvv10 (spin) | 500 | Mn2F4 | 12.962 | 16 | −60.77453 |  | 0.0072 |
| VASP | r2scan+rvv10 (spin) | 500 | Mn4F8 | 12.962 | 9 | −121.54481 |  | 0.0379 |
| VASP | r2scan+rvv10 (spin) | 500 | Mn2F4 | 12.962 | 15 | −60.77092 |  | 0.0069 |
| VASP | r2scan+rvv10 (spin) | 600 | Mn2F4 | 12.962 | 36 | −60.82879 | −0.723 | 0.0454 |
| VASP | r2scan+rvv10 | 600 | O1H2 | 650.000 | 1 | −15.06425 | −0.002 | 0.0013 |
| VASP | r2scan+rvv10 | 600 | O1H2 | 650.000 | 1 | −15.06427 | −0.002 | 0.0012 |
| VASP | r2scan+rvv10 | 600 | F1H1 | 975.000 | 1 | −9.02222 | 0.001 | 0.0003 |
| VASP | r2scan+rvv10 | 600 | F1H1 | 975.000 | 1 | −9.02222 | 0.001 | 0.0004 |
| VASP | r2scan+rvv10 (spin) | 500 | Mn6O8 | 11.164 | 8 | −171.78657 |  | 0.0314 |
| VASP | r2scan+rvv10 (spin) | 600 | Mn6O8 | 11.203 | 8 | −171.84262 | −0.046 | 0.0088 |
| VASP | r2scan+rvv10 (spin) | 600 | Mn6O8 | 11.203 | 21 | −171.84257 | −0.050 | 0.0091 |
| VASP | r2scan+rvv10 (spin) | 500 | Mn6O8 | 11.203 | 12 | −172.09342 |  | 0.2448 |
| VASP | r2scan+rvv10 (spin) | 500 | Mn6O8 | 11.203 | 12 | −171.79110 |  | 0.0199 |
| VASP | r2scan+rvv10 (spin) | 500 | Mn6O8 | 11.203 | 12 | −172.18127 |  | 0.1291 |
| VASP | r2scan+rvv10 (spin) | 500 | Mn6O8 | 11.203 | 18 | −172.27662 |  | 0.2015 |
| VASP | r2scan+rvv10 (spin) | 600 | Mn6O8 | 11.007 | 8 | −172.36966 | 0.031 | 0.0123 |
| VASP | r2scan+rvv10 (spin) | 500 | Mn16O24 | 10.415 | 4 | −453.12808 |  | 4.1524 |
| VASP | r2scan+rvv10 (spin) | 600 | Mn16O24 | 10.373 | 4 | −480.54117 | −0.029 | 0.0261 |
| VASP | r2scan+rvv10 (spin) | 500 | Mn16O24 | 10.373 | 7 | −478.94520 |  | 0.3850 |
| VASP | r2scan+rvv10 (spin) | 500 | Mn16O24 | 10.373 | 7 | −480.37067 |  | 0.0351 |
| VASP | r2scan+rvv10 (spin) | 500 | Mn16O24 | 10.373 | 14 | −479.34914 |  | 0.3766 |
| VASP | r2scan+rvv10 (spin) | 600 | Mn16O24 | 10.334 | 10 | −479.89276 | 0.035 | 0.0192 |
| VASP | r2scan+rvv10 (spin) | 600 | Mn16O24 | 10.373 | 11 | −480.52871 | −0.056 | 0.0249 |
| VASP | r2scan+rvv10 (spin) | 600 | Mn16O24 | 10.334 | 21 | −479.89249 | 0.020 | 0.0195 |
| VASP | r2scan+rvv10 (spin) | 500 | H4O8Mn4 | 8.475 | 15 | −151.80879 |  | 0.1073 |
| VASP | r2scan+rvv10 (spin) | 600 | H4O8Mn4 | 8.395 | 15 | −151.87555 | −0.057 | 0.0218 |
| VASP | r2scan+rvv10 (spin) | 600 | H4O8Mn4 | 8.395 | 64 | −151.87566 | −0.062 | 0.0228 |
| VASP | r2scan+rvv10 (spin) | 500 | H4O8Mn4 | 8.395 | 26 | −151.88794 |  | 0.2037 |
| VASP | r2scan+rvv10 (spin) | 500 | H4O8Mn4 | 8.395 | 26 | −151.82260 |  | 0.0434 |
| VASP | r2scan+rvv10 (spin) | 500 | H4O8Mn4 | 8.395 | 26 | −152.07689 |  | 0.2802 |
| VASP | r2scan+rvv10 (spin) | 500 | H8O16Mn8 | 8.395 | 19 | −304.15581 |  | 0.3482 |
| VASP | r2scan+rvv10 (spin) | 500 | H4O8Mn4 | 8.395 | 28 | −151.82282 |  | 0.0428 |
| VASP | r2scan+rvv10 (spin) | 600 | H4O8Mn4 | 8.319 | 10 | −152.15765 | −0.094 | 0.0392 |
| VASP | r2scan+rvv10 (spin) | 600 | H8O16Mn8 | 8.313 | 10 | −304.31228 | 0.135 | 0.0064 |
| VASP | r2scan+rvv10 (spin) | 500 | F8H4Mn2 | 9.113 | 12 | −99.21327 |  | 0.0289 |
| VASP | r2scan+rvv10 (spin) | 600 | F8H4Mn2 | 9.085 | 8 | −99.22140 | 0.010 | 0.0036 |
| VASP | r2scan+rvv10 (spin) | 500 | F8H4Mn2 | 9.085 | 12 | −99.25124 |  | 0.0389 |
| VASP | r2scan+rvv10 (spin) | 500 | F8H4Mn2 | 9.085 | 12 | −99.22772 |  | 0.0099 |
| VASP | r2scan+rvv10 (spin) | 500 | F16H8Mn4 | 9.085 | 10 | −198.48797 |  | 0.0474 |
| VASP | r2scan+rvv10 (spin) | 500 | F16H8Mn4 | 9.085 | 10 | −198.48201 |  | 0.0311 |
| VASP | r2scan+rvv10 (spin) | 600 | F8H4Mn2 | 9.085 | 46 | −99.24509 | −0.115 | 0.0307 |
| VASP | r2scan+rvv10 (spin) | 500 | F4H4Mn4O4 | 11.053 | 14 | −143.91707 |  | 0.0824 |
| VASP | r2scan+rvv10 (spin) | 600 | F4H4Mn4O4 | 11.098 | 9 | −143.96613 | 0.025 | 0.0304 |
| VASP | r2scan+rvv10 (spin) | 500 | F4H4Mn4O4 | 11.098 | 11 | −144.00010 |  | 0.0774 |
| VASP | r2scan+rvv10 (spin) | 500 | F4H4Mn4O4 | 11.098 | 11 | −143.95310 |  | 0.0533 |
| VASP | r2scan+rvv10 (spin) | 500 | F4H4Mn4O4 | 11.098 | 11 | −143.98550 |  | 0.0767 |
| VASP | r2scan+rvv10 (spin) | 500 | F8H8Mn8O8 | 11.098 | 8 | −287.94827 |  | 0.0903 |
| VASP | r2scan+rvv10 (spin) | 500 | F4H4Mn4O4 | 11.098 | 16 | −143.95190 |  | 0.0536 |
| VASP | r2scan+rvv10 (spin) | 600 | F4H4Mn4O4 | 11.098 | 40 | −144.01283 | −0.217 | 0.0681 |
